# The study of a defect in HSE06 for F2-1: K2Na5Li19Cu4Ag2Cl32

Its self-consistent runs, the preliminary ones and those for corrections included. Energies and band edges depend on the cutoff and k-points, and different programs and functionals share no zero. A gap that is reported also takes in k-points off these meshes
| Program | Functional | Cutoff (eV) | Cell | Å³/atom | k-points | Energy (eV) | Band edges on its mesh (eV) | Pressure (GPa) | Largest force (eV/Å) |
| --- | --- | --- | --- | --- | --- | --- | --- | --- | --- |
| Our DFT code | r2scan+rvv10 | 500 | K2Na5Li19Ag2Cu4Cl32 | 18.654 | 7 | −90911.24999 | 4.9479 7.3602 | 0.040 | 0.0340 |
| Our DFT code | r2scan+rvv10 | 500 | K2Na5Li19Ag2Cu4Cl32 | 18.683 | 7 | −90911.25338 | 4.9310 7.3324 | −0.005 | 0.0079 |
| Our DFT code | r2scan+rvv10 | 500 | K2Na5Li19Ag2Cu4Cl32 | 18.683 | 23 | −90911.25343 | 4.9315 7.3325 | −0.005 | 0.0079 |
| Our DFT code | r2scan (the frozen core as stored) | 500 | K2Na5Li19Ag2Cu4Cl32 | 18.683 | 7 | −90944.55613 | 4.9469 7.3850 | 0.730 | 0.0164 |
| Our DFT code | r2scan (the frozen core as stored) | 500 | K2Na5Li19Ag2Cu4Cl32 | 18.683 | 23 | −90944.55618 | 4.9473 7.3850 | 0.730 | 0.0164 |
| Our DFT code | r2scan (the frozen core as stored) | 500 | K2Na5Li19Ag2Cu4Cl32 | 18.683 | 23 | −90944.55618 | 4.9473 7.3850 |  |  |
| Our DFT code | hse06 (the frozen core as stored) | 500 | K2Na5Li19Ag2Cu4Cl32 | 18.683 | 3 | −90753.61086 | 3.8060 7.5955 |  |  |
| Our DFT code | r2scan (the frozen core as stored) | 500 | K2Na5Li19Ag2Cu4Cl32 | 18.683 | 10 | −90944.55620 | 4.9475 7.3850 | 0.730 | 0.0164 |
| VASP | r2scan | 330 | K2Na5Li19Ag2Cu4Cl32 | 18.683 | 10 | −466.49742 |  | 0.715 | 0.0679 |
| VASP | r2scan+rvv10 | 330 | K2Na5Li19Ag2Cu4Cl32 | 18.683 | 10 | −456.01707 |  | −0.008 | 0.0621 |
| Our DFT code | r2scan | 500 | K2Na5Li19Ag2Cu4Cl32 | 18.683 | 7 | −90944.57577 | 4.9497 7.3912 | 0.748 | 0.0158 |
| Our DFT code | r2scan | 500 | K2Na5Li19Ag2Cu4Cl32 | 18.683 | 23 | −90944.57582 | 4.9502 7.3912 | 0.748 | 0.0158 |
| Our DFT code | r2scan | 500 | K2Na5Li19Ag2Cu4Cl32 | 18.683 | 7 | −90944.57577 | 4.9497 7.3912 |  |  |
| Our DFT code | r2scan | 500 | K2Na5Li19Ag2Cu4Cl32 | 18.683 | 10 | −90944.57583 | 4.9502 7.3912 |  |  |
| VASP | r2scan+rvv10 | 330 | K2Na5Li19Ag2Cu4Cl32 | 18.683 | 10 | −456.01707 |  | −0.006 | 0.0622 |

Its other runs
| Program | Run | Functional | Cutoff or basis | Atoms | k-mesh | Charge | Energy (eV) | Levels round the gap (eV) |
| --- | --- | --- | --- | --- | --- | --- | --- | --- |
| VASP | supercell | pbesol | 300 eV | 64 | one point |  | −232.63575 | 2.440 2.736 4.993 5.932 |
| VASP | supercell | pbesol | 300 eV | 64 | one point | -1 | −231.59282 | 2.619 2.723 5.088 5.996 |
| VASP | supercell | pbesol | 300 eV | 64 | one point | -1 | −231.63800 | 2.437 2.608 5.284 5.807 |
| VASP | supercell | pbesol | 300 eV | 64 | one point | -1 | −230.11551 | 2.398 2.693 4.946 5.891 |
| VASP | supercell | pbesol | 300 eV | 64 | one point | +1 | −236.16769 | 1.951 2.034 2.150 5.043 |
| VASP | supercell | pbesol | 300 eV | 64 | one point | +1 | −236.16716 | 1.951 2.034 2.141 5.031 |
| VASP | supercell | pbesol | 300 eV | 64 | one point | +1 | −236.10526 | 2.011 2.046 2.136 5.013 |
| VASP | supercell | pbesol | 300 eV | 64 | one point | +1 | −236.19708 | 1.798 1.859 5.088 6.024; 1.857 2.028 2.095 2.257 |
| VASP | supercell | pbesol | 300 eV | 64 | one point | -1 | −231.63871 | 2.438 2.603 5.290 5.817 |
| VASP | supercell | pbesol | 300 eV | 64 | one point |  | −234.01849 | 1.915 1.970 5.204 5.733; 1.982 2.118 2.194 5.230 |
| VASP | supercell | pbesol | 300 eV | 64 | one point |  | −233.99778 | 2.173 2.348 5.095 5.989; 2.241 2.362 2.521 5.105 |
| VASP | supercell | pbesol | 300 eV | 64 | one point |  | −234.01774 | 1.928 1.977 5.208 5.733; 1.997 2.124 2.200 5.234 |
| VASP | supercell | r2scan+rvv10 | 330 eV | 64 | one point |  | −456.04575 | 2.323 2.712 5.370 6.202 |
| VASP | supercell | r2scan+rvv10 | 330 eV | 64 | one point | -1 | −454.48798 | 2.394 2.517 5.541 6.048 |
| VASP | supercell | r2scan+rvv10 | 330 eV | 64 | one point | +1 | −458.93741 | 1.686 1.872 1.950 5.372 |
| VASP | supercell | r2scan+rvv10 | 330 eV | 64 | one point |  | −457.01349 | 2.034 2.301 5.441 6.243; 2.053 2.304 2.599 5.454 |
| VASP | supercell distorted for a carrier | pbesol | 300 eV | 64 | one point | -1 | −231.17471 | 2.895 3.298 5.423 6.071 |
| VASP | supercell distorted for a carrier | pbesol | 300 eV | 64 | one point | -1 | −231.14105 | 2.956 3.328 5.455 6.122 |
| VASP | supercell distorted for a carrier | pbesol | 300 eV | 64 | one point | -1 | −231.18514 | 2.888 3.290 5.412 6.086 |
| VASP | supercell distorted for a carrier | pbesol | 300 eV | 64 | one point | -1 | −231.20937 | 2.884 3.275 5.415 6.080 |
| VASP | supercell distorted for a carrier | r2scan+rvv10 | 330 eV | 64 | one point | -1 | −453.82015 | 3.248 3.618 5.495 6.394 |
| VASP | supercell | pbesol | 300 eV | 64 | one point | -1 | −231.64254 | 2.447 2.633 5.291 5.824 |
| VASP | supercell | pbesol | 300 eV | 64 | one point |  | −232.63276 | 2.432 2.743 4.998 5.940 |
| VASP | supercell | hse06 | 330 eV | 64 | one point | +1 | −259.39320 | 0.965 1.319 1.766 5.702 |
| VASP | supercell | hse06 | 330 eV | 64 | one point |  | −256.85725 | 1.187 1.582 5.674 6.550 |
| VASP | supercell | hse06 | 330 eV | 64 | one point |  | −257.96201 | 1.130 1.199 5.736 6.571; 1.189 1.218 2.683 5.750 |
| VASP | supercell | hse06 | 330 eV | 64 | one point | -1 | −255.78710 | 1.461 1.575 5.852 6.376 |
